# A search for hops corrected by DFT for S5: MgAlAt5

Its self-consistent runs
| Program | Functional | Cutoff (eV) | Cell | Å³/atom | k-points | Energy (eV) | Pressure (GPa) | Largest force (eV/Å) |
| --- | --- | --- | --- | --- | --- | --- | --- | --- |
| VASP | r2scan+rvv10 (charge -2) | 600 | Mg7Al8At40 | 41.936 | 1 | −2482.78484 | 0.714 | 0.1620 |
| VASP | r2scan+rvv10 (charge -2) | 600 | Mg7Al8At40 | 41.936 | 1 | −2482.82832 | 0.831 | 0.0765 |
| VASP | r2scan+rvv10 (charge -2) | 600 | Mg7Al8At40 | 41.936 | 1 | −2482.76091 | 0.718 | 0.1638 |
| VASP | r2scan+rvv10 (charge -2) | 600 | Mg7Al8At40 | 41.936 | 1 | −2482.80667 | 0.835 | 0.0553 |
| VASP | r2scan+rvv10 (charge -2) | 600 | Mg7Al8At40 | 41.936 | 1 | −2482.75883 | 0.716 | 0.1673 |
| VASP | r2scan+rvv10 (charge -2) | 600 | Mg7Al8At40 | 41.936 | 1 | −2482.80645 | 0.840 | 0.0626 |
| VASP | r2scan+rvv10 (charge -2) | 600 | Mg7Al8At40 | 41.936 | 1 | −2482.73966 | 0.724 | 0.1686 |
| VASP | r2scan+rvv10 (charge -2) | 600 | Mg7Al8At40 | 41.936 | 1 | −2482.78734 | 0.844 | 0.0573 |
| VASP | r2scan+rvv10 (charge -2) | 600 | Mg7Al8At40 | 41.936 | 1 | −2482.04816 | 0.815 | 0.2036 |
| VASP | r2scan+rvv10 (charge -2) | 600 | Mg7Al8At40 | 41.936 | 1 | −2482.10547 | 0.948 | 0.0666 |
| VASP | r2scan+rvv10 (charge -2) | 600 | Mg7Al8At40 | 41.936 | 1 | −2482.13190 | 0.856 | 0.1784 |
| VASP | r2scan+rvv10 (charge -2) | 600 | Mg7Al8At40 | 41.936 | 1 | −2482.18485 | 0.950 | 0.0738 |
| VASP | r2scan+rvv10 (charge -2) | 600 | Mg7Al8At40 | 41.936 | 1 | −2482.05089 | 0.862 | 0.1897 |
| VASP | r2scan+rvv10 (charge -2) | 600 | Mg7Al8At40 | 41.936 | 1 | −2482.10646 | 0.945 | 0.0922 |
| VASP | r2scan+rvv10 (charge -2) | 600 | Mg7Al8At40 | 41.936 | 1 | −2482.15163 | 0.849 | 0.1965 |
| VASP | r2scan+rvv10 (charge -2) | 600 | Mg7Al8At40 | 41.936 | 1 | −2482.20904 | 0.955 | 0.0647 |
| VASP | r2scan+rvv10 (charge -2) | 600 | Mg7Al8At40 | 41.936 | 1 | −2482.05142 | 0.857 | 0.1618 |
| VASP | r2scan+rvv10 (charge -2) | 600 | Mg7Al8At40 | 41.936 | 1 | −2482.10617 | 0.952 | 0.0666 |
